# Phonons of S1 in DFT: RbXeF3

Calculated with VASP (r²SCAN+rVV10) and phonopy.

## The displacements

| Run | Atom | Displacement (Å) | Energy above the undisplaced cell (meV) | Restoring force over displacement (eV/Å²) | Electronic steps |
| --- | --- | --- | --- | --- | --- |
| 1 | F 1 | −0.0087 −0.0180 −0.0001 | 0.65 | 2.031 | 15 |
| 2 | F 1 | −0.0139 0.0143 0.0001 | 0.60 | 2.028 | 14 |
| 3 | F 1 | −0.0028 −0.0053 −0.0191 | 0.60 | 1.830 | 14 |
| 4 | F 7 | −0.0087 −0.0180 −0.0001 | 0.70 | 2.181 | 15 |
| 5 | F 7 | −0.0139 0.0143 0.0001 | 0.65 | 2.230 | 15 |
| 6 | F 7 | −0.0028 −0.0053 −0.0191 | 0.53 | 1.553 | 15 |
| 7 | F 13 | −0.0087 −0.0180 −0.0001 | 2.15 | 10.128 | 16 |
| 8 | F 13 | −0.0139 0.0143 0.0001 | 1.66 | 6.786 | 13 |
| 9 | F 13 | −0.0028 −0.0053 −0.0191 | 1.94 | 8.914 | 16 |
| 10 | F 19 | −0.0087 −0.0180 −0.0001 | 2.28 | 10.207 | 15 |
| 11 | F 19 | −0.0139 0.0143 0.0001 | 1.74 | 7.440 | 16 |
| 12 | F 19 | −0.0028 −0.0053 −0.0191 | 2.26 | 9.524 | 15 |
| 13 | F 25 | −0.0087 −0.0180 −0.0001 | 2.46 | 11.073 | 13 |
| 14 | F 25 | −0.0139 0.0143 0.0001 | 1.70 | 7.534 | 13 |
| 15 | F 25 | −0.0028 −0.0053 −0.0191 | 1.98 | 9.012 | 14 |
| 16 | F 31 | −0.0087 −0.0180 −0.0001 | 2.12 | 9.618 | 13 |
| 17 | F 31 | −0.0139 0.0143 0.0001 | 1.62 | 6.603 | 13 |
| 18 | F 31 | −0.0028 −0.0053 −0.0191 | 2.00 | 9.326 | 13 |
| 19 | Rb 37 | −0.0087 −0.0180 −0.0001 | 0.69 | 2.300 | 15 |
| 20 | Rb 37 | −0.0139 0.0143 0.0001 | 0.72 | 2.403 | 16 |
| 21 | Rb 37 | −0.0028 −0.0053 −0.0191 | 0.75 | 2.460 | 15 |
| 22 | Rb 43 | −0.0087 −0.0180 −0.0001 | 0.73 | 2.444 | 13 |
| 23 | Rb 43 | −0.0139 0.0143 0.0001 | 0.72 | 2.474 | 14 |
| 24 | Rb 43 | −0.0028 −0.0053 −0.0191 | 0.91 | 3.624 | 15 |
| 25 | Xe 49 | −0.0087 −0.0180 −0.0001 | 4.13 | 19.373 | 16 |
| 26 | Xe 49 | −0.0139 0.0143 0.0001 | 3.18 | 14.730 | 14 |
| 27 | Xe 49 | −0.0028 −0.0053 −0.0191 | 3.60 | 16.894 | 15 |
| 28 | Xe 55 | −0.0087 −0.0180 −0.0001 | 4.43 | 21.008 | 14 |
| 29 | Xe 55 | −0.0139 0.0143 0.0001 | 3.35 | 15.574 | 15 |
| 30 | Xe 55 | −0.0028 −0.0053 −0.0191 | 3.65 | 17.049 | 14 |
| 31 | F 1 | 0.0087 0.0180 0.0001 | 0.64 | 2.074 | 14 |
| 32 | F 1 | 0.0139 −0.0143 −0.0001 | 0.66 | 1.912 | 14 |
| 33 | F 1 | 0.0028 0.0053 0.0191 | 0.58 | 1.737 | 16 |
| 34 | F 7 | 0.0087 0.0180 0.0001 | 0.62 | 2.155 | 15 |
| 35 | F 7 | 0.0139 −0.0143 −0.0001 | 0.69 | 2.141 | 16 |
| 36 | F 7 | 0.0028 0.0053 0.0191 | 0.51 | 1.406 | 15 |
| 37 | F 13 | 0.0087 0.0180 0.0001 | 2.25 | 9.545 | 15 |
| 38 | F 13 | 0.0139 −0.0143 −0.0001 | 1.58 | 7.045 | 16 |
| 39 | F 13 | 0.0028 0.0053 0.0191 | 2.04 | 8.715 | 15 |
| 40 | F 19 | 0.0087 0.0180 0.0001 | 2.38 | 10.734 | 16 |
| 41 | F 19 | 0.0139 −0.0143 −0.0001 | 1.70 | 7.344 | 15 |
| 42 | F 19 | 0.0028 0.0053 0.0191 | 2.10 | 9.864 | 16 |
| 43 | F 25 | 0.0087 0.0180 0.0001 | 2.32 | 10.459 | 15 |
| 44 | F 25 | 0.0139 −0.0143 −0.0001 | 1.80 | 7.594 | 13 |
| 45 | F 25 | 0.0028 0.0053 0.0191 | 2.00 | 8.542 | 16 |
| 46 | F 31 | 0.0087 0.0180 0.0001 | 2.08 | 9.037 | 13 |
| 47 | F 31 | 0.0139 −0.0143 −0.0001 | 1.55 | 6.934 | 16 |
| 48 | F 31 | 0.0028 0.0053 0.0191 | 2.09 | 8.745 | 16 |
| 49 | Rb 37 | 0.0087 0.0180 0.0001 | 0.70 | 2.328 | 13 |
| 50 | Rb 37 | 0.0139 −0.0143 −0.0001 | 0.71 | 2.374 | 13 |
| 51 | Rb 37 | 0.0028 0.0053 0.0191 | 0.72 | 2.581 | 15 |
| 52 | Rb 43 | 0.0087 0.0180 0.0001 | 0.72 | 2.447 | 13 |
| 53 | Rb 43 | 0.0139 −0.0143 −0.0001 | 0.74 | 2.468 | 14 |
| 54 | Rb 43 | 0.0028 0.0053 0.0191 | 0.99 | 3.481 | 14 |
| 55 | Xe 49 | 0.0087 0.0180 0.0001 | 4.11 | 19.484 | 15 |
| 56 | Xe 49 | 0.0139 −0.0143 −0.0001 | 3.18 | 14.677 | 14 |
| 57 | Xe 49 | 0.0028 0.0053 0.0191 | 3.62 | 16.869 | 14 |
| 58 | Xe 55 | 0.0087 0.0180 0.0001 | 4.44 | 21.017 | 15 |
| 59 | Xe 55 | 0.0139 −0.0143 −0.0001 | 3.35 | 15.567 | 16 |
| 60 | Xe 55 | 0.0028 0.0053 0.0191 | 3.63 | 17.060 | 14 |

## The run that the report quotes

```
DAV:   9    -0.662970570651E+03    0.10323E-02   -0.82556E-04  7208   0.130E-01    0.594E-01
DAV:  10    -0.662970031030E+03    0.53962E-03   -0.92790E-04  7320   0.147E-01    0.137E+00
DAV:  11    -0.662969964477E+03    0.66553E-04   -0.61575E-04  7400   0.713E-02    0.611E-01
DAV:  12    -0.662969939096E+03    0.25381E-04   -0.18855E-04  8448   0.341E-02    0.267E-01
DAV:  13    -0.662969935622E+03    0.34733E-05   -0.13970E-05  4800   0.219E-02    0.244E-01
DAV:  14    -0.662969940488E+03   -0.48654E-05   -0.18483E-05  5840   0.160E-02    0.237E-02
DAV:  15    -0.662969939249E+03    0.12383E-05   -0.18652E-06  3424   0.809E-03
   1 F= -.66296994E+03 E0= -.66296994E+03  d E =-.494331E-15
```

```
  FREE ENERGIE OF THE ION-ELECTRON SYSTEM (eV)
  ---------------------------------------------------
  free  energy   TOTEN  =      -662.96993925 eV

  energy  without entropy=     -662.96993925  energy(sigma->0) =     -662.96993925
 POSITION                                       TOTAL-FORCE (eV/Angst)
 -----------------------------------------------------------------------------------
    -11.80814     -0.87236     -8.21191        -0.001681      0.001415     -0.005177
     -7.86956     -0.87234     -8.20898        -0.001079      0.001161     -0.001150
     -3.93097     -0.87231     -8.20604        -0.001686      0.001135     -0.002140
     -1.96849     -2.84529     -5.20758        -0.001230     -0.004406     -0.000660
     -9.84565     -2.84534     -5.21346         0.003811     -0.003395     -0.002570
     -5.90707     -2.84531     -5.21052         0.001921     -0.002045      0.001761
     -9.84496      1.15264     -5.39145         0.002325      0.005214     -0.001003
     -5.90638      1.15267     -5.38852         0.000632      0.001850     -0.000620
     -5.90645     -6.94895     -5.44312        -0.001673      0.005823     -0.003245
     -3.93166     -4.87029     -8.02804        -0.001051     -0.001824     -0.000359
     -7.87017      3.23129     -7.97638        -0.000413     -0.002250     -0.000751
     -7.87024     -4.87032     -8.03098        -0.000230     -0.002119     -0.000881
     -3.93040     -7.07365    -10.51543        -0.001668     -0.008332     -0.005010
     -7.86891      1.02794    -10.46377        -0.000291     -0.005807     -0.002237
     -7.86899     -7.07368    -10.51837         0.000543     -0.006693     -0.004040
     -9.84622      3.35600     -2.90407        -0.002943     -0.004944     -0.000401
     -5.90764      3.35603     -2.90113         0.001494      0.000134      0.000910
     -5.90771     -4.74559     -2.95573         0.003594      0.003480      0.003228
    -11.81362     -0.67316     -2.71981         0.017898      0.191725      0.089650
     -7.87504     -0.67314     -2.71688         0.001005      0.001514      0.007289
     -3.93646     -0.67311     -2.71394        -0.002613      0.000257      0.007095
     -1.96300     -3.04449    -10.69968         0.000315      0.003744     -0.004941
     -9.84017     -3.04454    -10.70556        -0.000086      0.001633     -0.006057
     -5.90159     -3.04451    -10.70262         0.000664     -0.001104     -0.007074
     -3.93900     -5.26322     -0.80876         0.016430      0.211055      0.095555
     -7.87751      2.83837     -0.75710        -0.003675      0.002609     -0.001462
     -3.93892      2.83839     -0.75416        -0.000235      0.003553     -0.001379
     -9.83763      1.54557    -12.61073         0.000936     -0.001324      0.005420
     -9.83770     -6.55604    -12.66534         0.002665     -0.001617      0.003720
     -5.89912     -6.55602    -12.66240         0.000881     -0.005830      0.001348
     -1.96860     -1.29797     -0.83846        -0.003711     -0.013492     -0.005016
     -9.84577     -1.29802     -0.84433         0.006384     -0.004825     -0.001625
     -5.90718     -1.29800     -0.84139         0.002830     -0.006078     -0.004425
    -11.80803     -2.41968    -12.58104        -0.003940      0.002373      0.000053
     -7.86944     -2.41966    -12.57810        -0.001769      0.001174      0.003633
     -3.93086     -2.41963    -12.57517         0.001081      0.003859      0.001450
     -9.83993      1.21807     -8.15816        -0.000019     -0.000317      0.002262
     -5.90134      1.21809     -8.15522        -0.000412      0.000183      0.001844
     -5.90142     -6.88352     -8.20982         0.000320     -0.000423      0.002938
     -3.93670     -4.93572     -5.26134         0.000229     -0.000932     -0.004855
     -7.87521      3.16587     -5.20968         0.000878      0.001390     -0.000513
     -7.87528     -4.93574     -5.26428        -0.001239     -0.000200     -0.000746
    -11.81387     -0.83608     -5.46678        -0.000761      0.001334      0.010599
     -7.87529     -0.83605     -5.46384        -0.002506      0.000758     -0.001283
     -3.93670     -0.83603     -5.46091         0.001729      0.001423     -0.000927
     -1.96275     -2.88157     -7.95272         0.001270     -0.000503      0.003551
     -9.83992     -2.88162     -7.95859        -0.000060     -0.000308      0.003827
     -5.90134     -2.88160     -7.95565         0.000123     -0.000633      0.002911
    -11.80793     -0.72743    -11.46918         0.005675      0.007551      0.010262
     -7.86935     -0.72740    -11.46624         0.000159      0.002482     -0.001269
     -7.86942     -8.82902    -11.52084        -0.004329      0.002273      0.005641
     -1.96869     -2.99022     -1.95032         0.016046      0.044031      0.008188
     -5.90720      5.11137     -1.89866        -0.008306      0.015413      0.002510
     -5.90728     -2.99025     -1.95326        -0.006957      0.013387      0.000875
     -3.92900     -6.99753     -1.79106        -0.050354     -0.441985     -0.189132
     -7.87625      1.08607     -1.73953         0.006646     -0.007140     -0.002984
     -3.93767      1.08610     -1.73659         0.006547     -0.006979     -0.003071
     -9.83888      3.29786    -11.62831        -0.000050     -0.002880     -0.008726
     -9.83896     -4.80375    -11.68291        -0.000873     -0.000739     -0.001618
     -5.90037     -4.80373    -11.67997         0.000807      0.005190      0.000828
 -----------------------------------------------------------------------------------
    total drift:                               -0.000187     -0.000325      0.000209
```

## Frequencies at the wave vectors that the supercell holds, in THz

(−0.333, 0.333, 0.000): 0.98 1.11 1.27 1.41 1.45 1.52 1.63 1.74 1.78 1.80 1.91 2.00 2.15 2.22 2.24 2.33 2.48 2.53 2.59 2.65 2.68 2.78 2.86 2.94 2.98 3.21 3.46 3.54 4.01 4.12 4.17 4.24 4.34 4.48 4.68 4.74 4.76 4.86 5.03 5.10 5.54 5.76 5.98 6.19 6.42 6.59 6.64 6.79 7.20 7.32 7.51 7.65 14.37 14.45 14.61 14.85 15.08 15.11 15.21 15.57

Further known sources of error: the electrons' incomplete convergence.
